# Thermal expansion and heat capacity: Ga2Sb5F21, polymorph S69

The nominal charges in Ga2Sb5F21 are Ga +3, Sb +3 and F -1.

Thermal expansion and heat capacity of polymorph S69, from harmonic phonons in the learned potential
| At 300 K | Value | Error bar | The bar covers |
| --- | --- | --- | --- |
| Volume expansion, first order (10⁻⁶/K) | 107.0 | ±7.6 | supercell, mesh and strain; the two theories |
| Volume expansion, quasi-harmonic over volume (10⁻⁶/K) | 99.5 | ±7.5 | the two theories; the fit's range |
| Grüneisen parameter, αBV/Cv | 0.70 | ±0.05 | supercell, mesh and strain; the two theories |
| Cp (J/(K mol of atoms)) | 21.49 | ±0.07 | supercell, mesh and strain; the expansion's bar |
| Vibrational entropy (J/(K mol of atoms)) | 28.12 | ±0.02 | supercell, mesh and strain |
| Static bulk modulus (GPa) | 14.5 | ±0.1 | supercell, mesh and strain |
| Bulk modulus, quasi-harmonic over volume (GPa) | 14.7 | ±0.3 | the fit's range |
| Cp (J/(g K)) | 0.525 | ±0.002 | supercell, mesh and strain; the expansion's bar |
| Debye temperature of the hot limit, from the mean square frequency (K) | 605 | not calculated | nothing |

Linear expansion of S69 at 300 K, to first order (10⁻⁶/K)
| Run | Along a | Along b | Along c | Least principal value | Middle | Greatest |
| --- | --- | --- | --- | --- | --- | --- |
| Main | 28.6 | 27.4 | 55.9 | 12.9 | 18.6 | 75.4 |
| Repeated with other settings | 28.3 | 27.5 | 59.0 | 5.7 | 16.0 | 84.2 |

Against temperature
| T (K) | Volume expansion, first order (10⁻⁶/K) | Volume expansion, quasi-harmonic over volume (10⁻⁶/K) | Cp, first order (J/(g K)) | Bulk modulus, quasi-harmonic over volume (GPa) |
| --- | --- | --- | --- | --- |
| 100 | 79.4 | 74.1 | 0.286 | 14.7 |
| 200 | 100.3 | 93.8 | 0.446 | 14.7 |
| 300 | 107.0 | 99.5 | 0.525 | 14.7 |
| 400 | 109.7 | 101.3 | 0.565 | 14.6 |

Sources of the error bar on the first-order volume expansion of S69, added in quadrature
| Source | Arithmetic | Change (10⁻⁶/K) |
| --- | --- | --- |
| supercell, mesh and strain | 105.83 − 106.95 | −1.12 |
| the two theories | 99.47 − 106.95 | −7.48 |

Limits and warnings
No bar covers anharmonicity beyond the quasi-harmonic level or the functional's error.
For these phonons DFT's structure of S69 was relaxed afresh in the learned potential, which changed it by 2.2% in volume and up to 0.31 Å in an atom's place. The phonons are those of the result, which can differ from the search's structure too.
With the force constants interpolated between the supercell's own wave vectors, S69 has imaginary modes down to 0.65i THz, which are left out of any sum that meets them. At q = (−1/6, 0, 1/6) in the conventional cell's reciprocal axes, interpolation gives 0.65i THz, and a supercell that holds that wave vector gives 0.42 THz. So that mode is an artefact of the interpolation. False softness tends to overstate the atoms' thermal motion, and makes other values that hang on the lowest modes less sure.
In S69 52% of the rms force at 600 K isn't harmonic, so its values at that temperature and above are rough.
For Sb in S69 42% of the rms force isn't harmonic at 300 K, so that element's motion is rough from there.
No separate long-range electric term is added to the phonons, so the splitting of longitudinal from transverse optical modes is missing at Γ and rough near it.
Values above room temperature assume that the phase survives.

Wall time and hardware
The relaxation and the phonons at rest, under strain and at each volume, with their tests, in the learned potential, for S69 (56 atoms in the cell): 217 s on one H100 and 20 CPU cores, both shared with up to five other calculations.
